# Adsorption in HSE06 for F3-1: Hf8GaMo4

Its self-consistent runs, the preliminary ones and those for corrections included. Energies and band edges depend on the cutoff and k-points, and different programs and functionals share no zero. A gap that is reported also takes in k-points off these meshes
| Program | Functional | Cutoff (eV) | Cell | Å³/atom | k-points | Energy (eV) | Band edges on its mesh (eV) | Pressure (GPa) | Largest force (eV/Å) |
| --- | --- | --- | --- | --- | --- | --- | --- | --- | --- |
| Our DFT code | r2scan+rvv10 | 500 | Hf8Mo4Ga1 | 19.238 | 16 | −149497.58296 |  | 0.102 | 0.0627 |
| Our DFT code | r2scan+rvv10 | 500 | Hf8Mo4Ga1 | 19.245 | 47 | −149497.60144 |  | 0.010 | 0.0090 |
| Our DFT code | r2scan+rvv10 | 500 | Hf8Mo4Ga1 | 19.245 | 113 | −149497.59761 |  | 0.042 | 0.0199 |
| Our DFT code | r2scan+rvv10 | 500 | Hf8Mo4Ga1 | 44.271 | 25 | −149490.75384 |  | −0.598 | 0.6984 |
| Our DFT code | r2scan+rvv10 | 500 | Hf8Mo4Ga1 | 44.271 | 25 | −149490.77810 |  | −0.338 | 0.3888 |
| Our DFT code | r2scan+rvv10 | 500 | Hf8Mo4Ga1 | 44.271 | 25 | −149490.76777 |  | −0.609 | 0.6908 |
| Our DFT code | r2scan+rvv10 | 500 | Hf8Mo4Ga1H1 | 41.108 | 10 | −149507.82347 |  | −0.123 | 0.4867 |
| Our DFT code | r2scan+rvv10 | 500 | Hf8Mo4Ga1 | 44.271 | 10 | −149490.80551 |  | −0.351 | 0.3692 |
| Our DFT code | r2scan+rvv10 | 500 | Hf8Mo4Ga1H1 | 41.108 | 10 | −149507.32173 |  | −0.920 | 0.7782 |
| Our DFT code | r2scan+rvv10 | 500 | Hf8Mo4Ga1 | 44.271 | 10 | −149490.79333 |  | −0.626 | 0.6801 |
| Our DFT code | r2scan+rvv10 | 500 | Hf8Mo4Ga1H1 | 41.108 | 10 | −149506.67875 |  | −0.694 | 0.3982 |
| Our DFT code | r2scan+rvv10 | 500 | Hf8Mo4Ga1H1 | 41.108 | 10 | −149507.36541 |  | 0.165 | 0.5396 |
| Our DFT code | r2scan+rvv10 | 500 | Hf8Mo4Ga1H1 | 41.108 | 10 | −149507.68478 |  | −0.485 | 0.4996 |
| Our DFT code | r2scan+rvv10 | 500 | Hf8Mo4Ga1H1 | 41.108 | 13 | −149507.74388 |  | 0.049 | 0.3406 |
| Our DFT code | r2scan+rvv10 | 500 | Hf8Mo4Ga1 | 44.271 | 13 | −149490.73045 |  | −0.323 | 0.3428 |
| Our DFT code | r2scan+rvv10 | 500 | Hf8Mo4Ga1H1 | 41.108 | 13 | −149507.62772 |  | −0.248 | 0.3443 |
| Our DFT code | r2scan+rvv10 | 500 | Hf8Mo4Ga1H1 | 41.108 | 34 | −149507.78978 |  | 0.001 | 0.3606 |
| Our DFT code | r2scan+rvv10 | 500 | Hf8Mo4Ga1 | 44.271 | 34 | −149490.76171 |  | −0.340 | 0.3847 |
| Our DFT code | r2scan+rvv10 | 500 | H2 | 975.000 | 1 | −31.80139 | −10.7587 0.1264 | 0.000 | 0.0089 |
| Our DFT code | hse06+d4 | 420 | Hf8Mo4Ga1 | 44.271 | 10 | −149386.24568 |  |  | 0.4507 |
| Our DFT code | hse06+d4 | 420 | Hf8Mo4Ga1H1 | 41.108 | 10 | −149403.38761 |  |  | 0.4367 |
| Our DFT code | r2scan+rvv10 | 500 | Hf8Mo4Ga1H1 | 41.108 | 10 | −149507.83927 |  |  | 0.3745 |
| Our DFT code | r2scan+rvv10 | 500 | Hf8Mo4Ga1H1 | 41.108 | 34 | −149507.78978 |  |  | 0.3606 |
| Our DFT code | r2scan+rvv10 | 500 | Hf8Mo4Ga1 | 44.271 | 10 | −149490.80551 |  |  | 0.3692 |
| Our DFT code | r2scan+rvv10 | 500 | Hf8Mo4Ga1 | 44.271 | 34 | −149490.76171 |  |  | 0.3847 |
| Our DFT code | hse06+d4 | 420 | Hf8Mo4Ga1H1 | 41.108 | 10 | −149403.21392 |  |  | 0.4787 |
| Our DFT code | r2scan+rvv10 | 500 | Hf8Mo4Ga1H1 | 41.108 | 10 | −149507.70356 |  |  | 0.3856 |
| Our DFT code | r2scan+rvv10 | 500 | Hf8Mo4Ga1H1 | 41.108 | 34 | −149507.66744 |  |  | 0.3830 |
| Our DFT code | hse06+d4 | 420 | H2 | 975.000 | 1 | −31.79663 | −11.5705 −0.0797 |  | 0.1289 |
